# Thermal expansion and heat capacity: Mg5Zn4O2F14, polymorph S87

The nominal charges in Mg5Zn4O2F14 are Mg +2, Zn +2, O -2 and F -1.

Thermal expansion and heat capacity of polymorph S87, from harmonic phonons in the learned potential
| At 300 K | Value | Error bar | The bar covers |
| --- | --- | --- | --- |
| Volume expansion, first order (10⁻⁶/K) | 27.7 | ±4.1 | supercell, mesh and strain; the two theories |
| Volume expansion, quasi-harmonic over volume (10⁻⁶/K) | 31.8 | ±4.1 | the two theories; the fit's range |
| Grüneisen parameter, αBV/Cv | 0.92 | ±0.14 | supercell, mesh and strain; the two theories |
| Cp (J/(K mol of atoms)) | 20.46 | ±0.05 | supercell, mesh and strain; the expansion's bar |
| Vibrational entropy (J/(K mol of atoms)) | 20.53 | ±0.01 | supercell, mesh and strain |
| Static bulk modulus (GPa) | 100.1 | ±0.1 | supercell, mesh and strain |
| Bulk modulus, quasi-harmonic over volume (GPa) | 92.3 | ±0.5 | the fit's range |
| Cp (J/(g K)) | 0.751 | ±0.002 | supercell, mesh and strain; the expansion's bar |
| Debye temperature of the hot limit, from the mean square frequency (K) | 642 | not calculated | nothing |

Linear expansion of S87 at 300 K, to first order (10⁻⁶/K)
| Run | Along a | Along b | Along c | Least principal value | Middle | Greatest |
| --- | --- | --- | --- | --- | --- | --- |
| Main | 8.5 | 12.2 | 6.9 | 6.7 | 8.7 | 12.2 |
| Repeated with other settings | 8.6 | 12.3 | 6.8 | 6.7 | 8.7 | 12.3 |

Against temperature
| T (K) | Volume expansion, first order (10⁻⁶/K) | Volume expansion, quasi-harmonic over volume (10⁻⁶/K) | Cp, first order (J/(g K)) | Bulk modulus, quasi-harmonic over volume (GPa) |
| --- | --- | --- | --- | --- |
| 100 | 6.7 | 8.1 | 0.301 | 96.2 |
| 200 | 20.5 | 23.3 | 0.607 | 94.5 |
| 300 | 27.7 | 31.8 | 0.751 | 92.3 |
| 400 | 31.1 | 36.6 | 0.821 | 90.0 |
| 600 | 34.0 | 42.6 | 0.884 | 85.1 |
| 900 | 35.4 | none | 0.922 | none |

Sources of the error bar on the first-order volume expansion of S87, added in quadrature
| Source | Arithmetic | Change (10⁻⁶/K) |
| --- | --- | --- |
| supercell, mesh and strain | 27.68 − 27.67 | 0.01 |
| the two theories | 31.76 − 27.67 | 4.09 |

Limits and warnings
No bar covers anharmonicity beyond the quasi-harmonic level or the functional's error.
With the force constants interpolated between the supercell's own wave vectors, S87 has imaginary modes down to 0.40i THz, which are left out of any sum that meets them. At q = (13/24, 1/24, −1/4) in the conventional cell's reciprocal axes, interpolation gives 0.40i THz, and a supercell that holds that wave vector gives 0.94 THz. So that mode is an artefact of the interpolation. False softness tends to overstate the atoms' thermal motion, and makes other values that hang on the lowest modes less sure.
For Zn in S87 45% of the rms force isn't harmonic at 600 K, so that element's motion is rough from there.
No separate long-range electric term is added to the phonons, so the splitting of longitudinal from transverse optical modes is missing at Γ and rough near it.
Values above room temperature assume that the phase survives.

Wall time and hardware
The relaxation and the phonons at rest, under strain and at each volume, with their tests, in the learned potential, for S87 (50 atoms in the cell): 283 s on one H100 and 20 CPU cores, both shared with up to five other calculations.
